# More states and competing phases in DFT: K2Na2Ca10Ag3HgCl28

DFT here is VASP in r²SCAN+rVV10.

AgCl, as DFT relaxed it:
Fm-3m; a 5.501, b 5.501, c 5.501, α 90.0, β 90.0, γ 90.0
Ag 4a 0.000 0.000 0.000
Cl 4b 0.500 0.000 0.000
Ag has 6 Cl at 2.75 Å.

The relaxation of AgCl on the coarser k-mesh, printed by the script:
step  energy/eV  volume/Å³  force/(eV/Å)  pressure/GPa  cycles
   1  -25.82283     42.888             0        -1.427       8
   2  -25.82828     42.036             0        -0.418      12
   3   -25.8289     41.613             0         0.152      11

VASP's OSZICAR for AgCl, on the final 7×7×7 k-mesh:
       N       E                     dE             d eps       ncg     rms          rms(c)
DAV:   1    -0.258388768787E+02   -0.25839E+02   -0.69300E-01  1616   0.733E+00    0.960E-01
DAV:   2    -0.258319063054E+02    0.69706E-02   -0.34863E-02  1920   0.233E+00    0.648E-01
DAV:   3    -0.258307512087E+02    0.11551E-02   -0.31037E-03  1952   0.574E-01    0.261E-01
DAV:   4    -0.258305816502E+02    0.16956E-03   -0.91030E-04  1888   0.461E-01    0.364E-02
DAV:   5    -0.258305671377E+02    0.14513E-04   -0.91338E-05  1968   0.148E-01    0.170E-02
DAV:   6    -0.258305713266E+02   -0.41889E-05   -0.65611E-06  1952   0.157E-02    0.820E-03
DAV:   7    -0.258305730485E+02   -0.17219E-05   -0.80796E-07  1744   0.570E-03    0.143E-03
DAV:   8    -0.258305730592E+02   -0.10723E-07   -0.10670E-07  1184   0.411E-03
   1 F= -.25830573E+02 E0= -.25830573E+02  d E =-.128931E-15

CaCl2, as DFT relaxed it:
Pnnm; a 6.161, b 6.456, c 4.121, α 90.0, β 90.0, γ 90.0
Ca 2a 0.500 0.500 0.500
Cl 4g 0.763 0.160 0.500
Ca has 6 Cl at 2.73 Å.

The relaxation of CaCl2 on the coarser k-mesh, printed by the script:
step  energy/eV  volume/Å³  force/(eV/Å)  pressure/GPa  cycles
   1  -63.01121    170.671         0.012        -0.782       7
   2  -63.02443    167.278        0.0169        -0.189      11
   3  -63.03376    164.057        0.0094         0.109      13
   4  -63.03354    163.369        0.0128         0.035      13
   5  -63.03417     163.93         0.003         0.063      11

VASP's OSZICAR for CaCl2, on the final 6×4×4 k-mesh:
       N       E                     dE             d eps       ncg     rms          rms(c)
DAV:   1    -0.630668397436E+02   -0.63067E+02   -0.16824E+00  3200   0.729E+00    0.218E+00
DAV:   2    -0.630387313051E+02    0.28108E-01   -0.82906E-02  4664   0.275E+00    0.175E+00
DAV:   3    -0.630351208942E+02    0.36104E-02   -0.39274E-02  4520   0.748E-01    0.305E-01
DAV:   4    -0.630346418425E+02    0.47905E-03   -0.43677E-03  4488   0.395E-01    0.359E-01
DAV:   5    -0.630346811874E+02   -0.39345E-04   -0.29889E-04  4872   0.105E-01    0.239E-01
DAV:   6    -0.630346285138E+02    0.52674E-04   -0.25118E-04  4088   0.663E-02    0.275E-02
DAV:   7    -0.630346291738E+02   -0.66007E-06   -0.11688E-05  3464   0.208E-02
   1 F= -.63034629E+02 E0= -.63034629E+02  d E =-.246744E-30

Ag3Hg, as DFT relaxed it:
Pm-3m; a 4.149, b 4.149, c 4.149, α 90.0, β 90.0, γ 90.0
Ag 3c 0.500 0.000 0.500
Hg 1a 0.000 0.000 0.000
Ag has 12 neighbours at 2.93 Å; Hg has 12 neighbours at 2.93 Å.

The relaxation of Ag3Hg on the coarser k-mesh, printed by the script:
step   energy/eV  volume/Å³  force/(eV/Å)  pressure/GPa  cycles
   1  -105.07729     73.285             0         -2.47       9
   2  -105.09224       71.4             0         0.103      10

VASP's OSZICAR for Ag3Hg, on the final 8×8×8 k-mesh:
       N       E                     dE             d eps       ncg     rms          rms(c)
DAV:   1    -0.105035866185E+03   -0.10504E+03   -0.96172E-01  6656   0.104E+01    0.163E+00
DAV:   2    -0.104999801652E+03    0.36065E-01   -0.13311E-01  7744   0.478E+00    0.114E+00
DAV:   3    -0.104999200691E+03    0.60096E-03   -0.62403E-03  5968   0.556E-01    0.659E-01
DAV:   4    -0.104998148856E+03    0.10518E-02   -0.17393E-03  6992   0.432E-01    0.884E-02
DAV:   5    -0.104998156846E+03   -0.79899E-05   -0.90132E-05  7696   0.111E-01    0.476E-02
DAV:   6    -0.104998165508E+03   -0.86620E-05   -0.11661E-05  6800   0.338E-02    0.128E-02
DAV:   7    -0.104998173806E+03   -0.82981E-05   -0.20495E-06  4720   0.169E-02    0.331E-03
DAV:   8    -0.104998175716E+03   -0.19100E-05   -0.33782E-07  3824   0.620E-03    0.664E-04
DAV:   9    -0.104998175984E+03   -0.26829E-06   -0.14055E-07  3712   0.410E-03
   1 F= -.10499818E+03 E0= -.10499463E+03  d E =-.709413E-02

Ag8Hg3, as DFT relaxed it:
C2/m; a 9.383, b 4.200, c 10.377, α 90.0, β 103.9, γ 90.0
Ag 4i 0.225 0.500 0.089
Ag 4i 0.045 0.500 0.818
Ag 4i 0.319 0.500 0.729
Ag 4i 0.138 0.500 0.453
Hg 2a 0.000 0.000 0.000
Hg 4i 0.406 0.500 0.361
Ag has 12 neighbours at 2.90–3.01 Å; Hg has 12 neighbours at 2.90–3.01 Å.

The relaxation of Ag8Hg3 on the coarser k-mesh, printed by the script:
step   energy/eV  volume/Å³  force/(eV/Å)  pressure/GPa  cycles
   1  -296.05994    202.937        0.0475        -2.123      10
   2  -296.11138    200.351        0.0242        -0.955      11
   3  -296.12671    197.475         0.016         0.441      12
   4  -296.12719    198.286        0.0058        -0.026      15
   5  -296.12756    198.289        0.0149         0.193      13
   6  -296.12729    198.488        0.0098         -0.09      16
   7  -296.12752    198.437        0.0055        -0.054      15

VASP's OSZICAR for Ag8Hg3, on the final 9×7×4 k-mesh:
       N       E                     dE             d eps       ncg     rms          rms(c)
DAV:   1    -0.296285536201E+03   -0.29629E+03   -0.36123E+00 43368   0.161E+01    0.315E+00
DAV:   2    -0.296172365306E+03    0.11317E+00   -0.61786E-01 48320   0.841E+00    0.134E+00
DAV:   3    -0.296173942709E+03   -0.15774E-02   -0.50575E-02 50704   0.159E+00    0.712E-01
DAV:   4    -0.296171926654E+03    0.20161E-02   -0.48905E-03 39808   0.790E-01    0.182E-01
DAV:   5    -0.296171673558E+03    0.25310E-03   -0.79084E-04 54088   0.278E-01    0.737E-02
DAV:   6    -0.296171690340E+03   -0.16782E-04   -0.90412E-05 43264   0.691E-02    0.464E-02
DAV:   7    -0.296171702822E+03   -0.12481E-04   -0.51782E-06 23048   0.286E-02    0.214E-02
DAV:   8    -0.296171719120E+03   -0.16299E-04   -0.58207E-06 20864   0.266E-02    0.322E-03
DAV:   9    -0.296171721383E+03   -0.22631E-05   -0.32750E-06 19240   0.187E-02
   1 F= -.29617172E+03 E0= -.29616438E+03  d E =-.146729E-01

Ag4Hg, as DFT relaxed it:
I4/m; a 6.613, b 6.613, c 4.061, α 90.0, β 90.0, γ 90.0
Ag 8h 0.803 0.401 0.000
Hg 2a 0.000 0.000 0.000
Ag has 12 neighbours at 2.89–2.99 Å; Hg has 12 neighbours at 2.93–2.95 Å.

The relaxation of Ag4Hg on the coarser k-mesh, printed by the script:
step   energy/eV  volume/Å³  force/(eV/Å)  pressure/GPa  cycles
   1  -123.72918     90.945        0.0152        -2.315      10
   2  -123.74623      88.76         0.006         0.053      13
   3  -123.74588     88.728        0.0043         0.086      12
   4  -123.74642     88.811        0.0024         -0.13      13
   5  -123.74643     88.719        0.0015         0.187      15
   6  -123.74646     88.779        0.0018         0.143      16
   7  -123.74644       88.8        0.0011         0.103      18

VASP's OSZICAR for Ag4Hg, on the final 10×7×7 k-mesh:
       N       E                     dE             d eps       ncg     rms          rms(c)
DAV:   1    -0.123814981354E+03   -0.12381E+03   -0.14127E+00 40105   0.134E+01    0.188E+00
DAV:   2    -0.123768417904E+03    0.46563E-01   -0.22464E-01 48872   0.706E+00    0.105E+00
DAV:   3    -0.123767915942E+03    0.50196E-03   -0.12067E-02 40394   0.817E-01    0.619E-01
DAV:   4    -0.123766647776E+03    0.12682E-02   -0.24226E-03 42115   0.665E-01    0.940E-02
DAV:   5    -0.123766639482E+03    0.82939E-05   -0.25399E-04 54108   0.219E-01    0.515E-02
DAV:   6    -0.123766654253E+03   -0.14771E-04   -0.21252E-05 38867   0.455E-02    0.209E-02
DAV:   7    -0.123766658713E+03   -0.44599E-05   -0.24834E-06 25377   0.162E-02    0.582E-03
DAV:   8    -0.123766661597E+03   -0.28841E-05   -0.92055E-07 17950   0.123E-02    0.120E-03
DAV:   9    -0.123766662850E+03   -0.12529E-05   -0.47654E-07 17700   0.765E-03
   1 F= -.12376666E+03 E0= -.12376432E+03  d E =-.468772E-02

KCa2Cl5, as DFT relaxed it:
P21/c; a 8.476, b 7.584, c 12.051, α 90.0, β 90.3, γ 90.0
K 4e 0.508 0.448 0.833
Ca 4e 0.001 0.476 0.822
Ca 4e 0.249 0.066 0.006
Cl 4e 0.962 0.340 0.599
Cl 4e 0.212 0.455 0.002
Cl 4e 0.535 0.325 0.581
Cl 4e 0.228 0.187 0.785
Cl 4e 0.784 0.165 0.816
K has 9 Cl at 3.07–3.64 Å; Ca has 7 or 8 Cl at 2.71–2.99 Å.

The relaxation of KCa2Cl5 on the coarser k-mesh, printed by the script:
step   energy/eV  volume/Å³  force/(eV/Å)  pressure/GPa  cycles
   1  -326.84747     798.56        0.0332         -0.83       8
   2  -326.91114    782.692         0.037         -0.22      10
   3  -326.92038    774.643         0.019         0.096      10

VASP's OSZICAR for KCa2Cl5, on the final 3×3×2 k-mesh:
       N       E                     dE             d eps       ncg     rms          rms(c)
DAV:   1    -0.326921367668E+03   -0.32692E+03   -0.63860E+00  3232   0.102E+01    0.360E+00
DAV:   2    -0.326943047666E+03   -0.21680E-01   -0.57046E-01  4728   0.386E+00    0.270E+00
DAV:   3    -0.326934133135E+03    0.89145E-02   -0.35206E-02  4792   0.892E-01    0.184E+00
DAV:   4    -0.326932790381E+03    0.13428E-02   -0.12165E-02  4776   0.377E-01    0.523E-01
DAV:   5    -0.326932978381E+03   -0.18800E-03   -0.12857E-03  4568   0.157E-01    0.210E-01
DAV:   6    -0.326933011622E+03   -0.33242E-04   -0.13069E-04  3952   0.454E-02    0.629E-02
DAV:   7    -0.326933010531E+03    0.10909E-05   -0.26824E-05  2576   0.306E-02
   1 F= -.32693301E+03 E0= -.32693301E+03  d E =-.795844E-14

Ag7Hg3, as DFT relaxed it:
C2/m; a 15.012, b 4.218, c 5.863, α 90.0, β 102.2, γ 90.0
Ag 2c 0.000 0.000 0.500
Ag 4i 0.200 0.000 0.101
Ag 4i 0.401 0.000 0.697
Ag 4i 0.402 0.000 0.197
Hg 2a 0.000 0.000 0.000
Hg 4i 0.198 0.000 0.609
Ag has 12 neighbours at 2.88–2.99 Å; Hg has 12 neighbours at 2.88–3.06 Å.

The relaxation of Ag7Hg3 on the coarser k-mesh, printed by the script:
step   energy/eV  volume/Å³  force/(eV/Å)  pressure/GPa  cycles
   1  -277.41705    186.156        0.0849        -2.346      10
   2  -277.45938    181.099        0.0178         0.194      13
   3  -277.45945    181.449        0.0099         0.003      14

VASP's OSZICAR for Ag7Hg3, on the final 8×6×5 k-mesh:
       N       E                     dE             d eps       ncg     rms          rms(c)
DAV:   1    -0.277515529555E+03   -0.27752E+03   -0.32832E+00 37832   0.158E+01    0.300E+00
DAV:   2    -0.277403720859E+03    0.11181E+00   -0.59283E-01 44424   0.873E+00    0.132E+00
DAV:   3    -0.277405237579E+03   -0.15167E-02   -0.42473E-02 41736   0.133E+00    0.743E-01
DAV:   4    -0.277403327941E+03    0.19096E-02   -0.47202E-03 36048   0.805E-01    0.196E-01
DAV:   5    -0.277403093806E+03    0.23413E-03   -0.87191E-04 48432   0.323E-01    0.756E-02
DAV:   6    -0.277403111869E+03   -0.18063E-04   -0.86555E-05 37592   0.698E-02    0.475E-02
DAV:   7    -0.277403124416E+03   -0.12547E-04   -0.72789E-06 21672   0.215E-02    0.167E-02
DAV:   8    -0.277403138782E+03   -0.14366E-04   -0.34595E-06 17088   0.222E-02    0.259E-03
DAV:   9    -0.277403141229E+03   -0.24471E-05   -0.22093E-06 16656   0.160E-02
   1 F= -.27740314E+03 E0= -.27739695E+03  d E =-.123761E-01

NaCaCl3, as DFT relaxed it:
R3c; a 6.899, b 6.899, c 18.613, α 90.0, β 90.0, γ 120.0
Na 6a 0.000 0.000 0.305
Ca 6a 0.000 0.000 0.003
Cl 18b 0.366 0.024 0.240
Na has 6 Cl at 2.72–2.84 Å; Ca has 6 Cl at 2.70–2.76 Å.

The relaxation of NaCaCl3 on the coarser k-mesh, printed by the script:
step  energy/eV  volume/Å³  force/(eV/Å)  pressure/GPa  cycles
   1  -89.56169    263.572        0.0335         -0.75       9
   2  -89.58065    258.335        0.0332        -0.197      13
   3  -89.58645    255.738        0.0093         0.092      11

VASP's OSZICAR for NaCaCl3, on the final 5×4×4 k-mesh:
       N       E                     dE             d eps       ncg     rms          rms(c)
DAV:   1    -0.895938638756E+02   -0.89594E+02   -0.18903E+00  5392   0.853E+00    0.193E+00
DAV:   2    -0.895885503118E+02    0.53136E-02   -0.10674E-01  7488   0.309E+00    0.143E+00
DAV:   3    -0.895873791982E+02    0.11711E-02   -0.76869E-03  8288   0.634E-01    0.940E-01
DAV:   4    -0.895867519719E+02    0.62723E-03   -0.17887E-03  7920   0.331E-01    0.195E-01
DAV:   5    -0.895865839798E+02    0.16799E-03   -0.21952E-04  7992   0.100E-01    0.280E-02
DAV:   6    -0.895865146769E+02    0.69303E-04   -0.14582E-05  6136   0.336E-02    0.119E-02
DAV:   7    -0.895865001936E+02    0.14483E-04   -0.21570E-06  3912   0.144E-02    0.380E-03
DAV:   8    -0.895864905118E+02    0.96818E-05   -0.10895E-06  3416   0.124E-02    0.301E-03
DAV:   9    -0.895864919463E+02   -0.14345E-05   -0.55317E-07  3360   0.972E-03
   1 F= -.89586492E+02 E0= -.89586492E+02  d E =-.231954E-17

Na6CaCl8, as DFT relaxed it:
Fm-3m; a 11.147, b 11.147, c 11.147, α 90.0, β 90.0, γ 90.0
Na 24d 0.250 0.250 0.000
Ca 4a 0.000 0.000 0.000
Cl 8c 0.250 0.750 0.750
Cl 24e 0.500 0.000 0.743
Na has 6 Cl at 2.79 Å; Ca has 6 Cl at 2.71 Å.

The relaxation of Na6CaCl8 on the coarser k-mesh, printed by the script:
step   energy/eV  volume/Å³  force/(eV/Å)  pressure/GPa  cycles
   1  -111.26194    357.103        0.0331        -0.681      11
   2  -111.28336    350.008        0.0338         -0.22       9
   3  -111.28684    346.276        0.0008         0.106      10

VASP's OSZICAR for Na6CaCl8, on the final 4×4×4 k-mesh:
       N       E                     dE             d eps       ncg     rms          rms(c)
DAV:   1    -0.111303514855E+03   -0.11130E+03   -0.23385E+00  1404   0.897E+00    0.218E+00
DAV:   2    -0.111293302566E+03    0.10212E-01   -0.14638E-01  1888   0.320E+00    0.130E+00
DAV:   3    -0.111289018637E+03    0.42839E-02   -0.16831E-02  1968   0.860E-01    0.796E-01
DAV:   4    -0.111287401474E+03    0.16172E-02   -0.19262E-03  1968   0.305E-01    0.139E-01
DAV:   5    -0.111286914575E+03    0.48690E-03   -0.33492E-04  1908   0.887E-02    0.391E-02
DAV:   6    -0.111286830628E+03    0.83947E-04   -0.21991E-05  1664   0.318E-02    0.263E-02
DAV:   7    -0.111286747738E+03    0.82890E-04   -0.11506E-05  1388   0.220E-02    0.567E-03
DAV:   8    -0.111286739075E+03    0.86628E-05   -0.25293E-06   896   0.124E-02    0.304E-03
DAV:   9    -0.111286733100E+03    0.59757E-05   -0.90188E-07   868   0.826E-03    0.212E-03
DAV:  10    -0.111286728983E+03    0.41163E-05   -0.54738E-07   872   0.652E-03
   1 F= -.11128673E+03 E0= -.11128673E+03  d E =-.732913E-29
